# More states and competing phases in DFT: RbMg2Tl4HgI10

DFT here is VASP in r²SCAN+rVV10.

S3, as DFT relaxed it:
P1; a 10.508, b 10.516, c 13.087, α 90.1, β 90.1, γ 103.4
Rb 0.751 0.767 0.002
Rb 0.253 0.264 0.503
Mg 0.003 0.010 0.247
Mg 0.001 0.008 0.754
Mg 0.504 0.523 0.249
Mg 0.503 0.522 0.757
Tl 0.609 0.121 0.736
Tl 0.395 0.907 0.266
Tl 0.896 0.402 0.739
Tl 0.117 0.624 0.261
Tl 0.789 0.731 0.510
Tl 0.747 0.259 0.401
Tl 0.752 0.264 0.111
Tl 0.260 0.769 0.623
Hg 0.328 0.183 0.000
Hg 0.178 0.347 0.001
I 0.103 0.907 0.413
I 0.568 0.786 0.748
I 0.448 0.256 0.254
I 0.896 0.107 0.589
I 0.998 0.517 0.502
I 0.007 0.507 0.003
I 0.736 0.958 0.254
I 0.105 0.900 0.090
I 0.266 0.074 0.750
I 0.499 0.022 0.002
I 0.238 0.459 0.748
I 0.772 0.574 0.249
I 0.945 0.743 0.755
I 0.405 0.624 0.416
I 0.617 0.419 0.914
I 0.058 0.277 0.257
I 0.401 0.631 0.091
I 0.607 0.417 0.593
I 0.890 0.112 0.912
I 0.495 0.025 0.502
Rb has 10 I at 3.77–4.26 Å; Mg has 4 I at 2.70–2.75 Å; Tl has 8 I at 3.36–4.11 Å; Hg has 1 I at 2.73 Å.

The relaxation of S3 on the coarser k-mesh, printed by the script:
step    energy/eV  volume/Å³  force/(eV/Å)  pressure/GPa  cycles
   1  -1086.67794   1366.462        0.2175         0.645      13
   2   -1086.7289   1393.955        0.2189         0.334      24
   3  -1086.77078   1406.935         0.033        -0.018      32

VASP's OSZICAR for S3, on the final 3×3×2 k-mesh:
       N       E                     dE             d eps       ncg     rms          rms(c)
DAV:   1    -0.108707052447E+04   -0.10871E+04   -0.10807E+01  6040   0.155E+01    0.218E+01
DAV:   2    -0.108693742730E+04    0.13310E+00   -0.11346E+00  6656   0.578E+00    0.152E+01
DAV:   3    -0.108690030871E+04    0.37119E-01   -0.64841E-01  6520   0.430E+00    0.698E+00
DAV:   4    -0.108688594801E+04    0.14361E-01   -0.20596E-01  6400   0.287E+00    0.234E+00
DAV:   5    -0.108688777958E+04   -0.18316E-02   -0.24357E-02  7456   0.493E-01    0.237E+00
DAV:   6    -0.108688750905E+04    0.27053E-03   -0.36021E-03  7168   0.250E-01    0.993E-01
DAV:   7    -0.108688711684E+04    0.39221E-03   -0.24603E-03  6280   0.210E-01    0.141E+00
DAV:   8    -0.108688700346E+04    0.11338E-03   -0.76174E-04  7120   0.144E-01    0.883E-01
DAV:   9    -0.108688696022E+04    0.43247E-04   -0.21198E-04  6288   0.516E-02    0.645E-01
DAV:  10    -0.108688692785E+04    0.32368E-04   -0.11725E-04  5640   0.641E-02    0.194E-01
DAV:  11    -0.108688693188E+04   -0.40368E-05   -0.58058E-05  4544   0.273E-02
   1 F= -.10868869E+04 E0= -.10868869E+04  d E =-.139592E-62

S4, as DFT relaxed it:
P1; a 10.488, b 10.491, c 13.159, α 90.3, β 90.2, γ 104.2
Rb 0.242 0.250 0.501
Rb 0.737 0.754 0.500
Mg 0.988 0.003 0.754
Mg 0.991 0.003 0.238
Mg 0.489 0.495 0.755
Mg 0.486 0.496 0.240
Tl 0.880 0.392 0.264
Tl 0.120 0.632 0.735
Tl 0.595 0.105 0.265
Tl 0.240 0.751 0.107
Tl 0.243 0.247 0.988
Tl 0.729 0.241 0.599
Tl 0.736 0.247 0.884
Tl 0.239 0.750 0.402
Hg 0.819 0.675 0.993
Hg 0.659 0.829 0.992
I 0.088 0.902 0.589
I 0.218 0.439 0.237
I 0.757 0.557 0.745
I 0.891 0.103 0.404
I 0.488 0.005 0.492
I 0.494 0.993 0.999
I 0.051 0.273 0.759
I 0.102 0.905 0.912
I 0.933 0.736 0.251
I 0.982 0.508 0.998
I 0.546 0.763 0.248
I 0.431 0.227 0.755
I 0.259 0.061 0.236
I 0.391 0.601 0.592
I 0.586 0.382 0.084
I 0.721 0.947 0.745
I 0.373 0.586 0.916
I 0.591 0.403 0.405
I 0.898 0.120 0.082
I 0.994 0.497 0.499
Rb has 10 I at 3.80–4.26 Å; Mg has 4 I at 2.71–2.74 Å; Tl has 7 to 10 I at 3.28–4.33 Å; Hg has 1 I at 2.72–2.74 Å.

The relaxation of S4 on the coarser k-mesh, printed by the script:
step    energy/eV  volume/Å³  force/(eV/Å)  pressure/GPa  cycles
   1  -1086.70249   1363.651        0.1979         0.644      13
   2   -1086.7549   1391.089        0.2022         0.316      18
   3  -1086.78783   1403.317        0.0147         0.007      45

VASP's OSZICAR for S4, on the final 3×3×2 k-mesh:
       N       E                     dE             d eps       ncg     rms          rms(c)
DAV:   1    -0.108686584698E+04   -0.10869E+04   -0.18305E-04  4056   0.309E-02    0.107E-01
DAV:   2    -0.108686584826E+04   -0.12842E-05   -0.13093E-05  3264   0.247E-02    0.102E-01
DAV:   3    -0.108686585096E+04   -0.26966E-05   -0.76353E-06  3000   0.217E-02    0.184E-02
DAV:   4    -0.108686585049E+04    0.47282E-06   -0.38619E-06  2664   0.181E-02    0.563E-03
DAV:   5    -0.108686585030E+04    0.18682E-06   -0.38896E-06  2624   0.116E-02
   1 F= -.10868659E+04 E0= -.10868659E+04  d E =-.344754E-36

S5, as DFT relaxed it:
P1; a 10.550, b 10.581, c 12.984, α 90.1, β 90.1, γ 104.3
Rb 0.245 0.240 0.506
Rb 0.748 0.241 0.628
Mg 0.994 0.987 0.244
Mg 0.996 0.990 0.761
Mg 0.499 0.483 0.244
Mg 0.504 0.487 0.763
Tl 0.386 0.882 0.742
Tl 0.605 0.099 0.260
Tl 0.105 0.594 0.739
Tl 0.888 0.378 0.264
Tl 0.248 0.236 0.002
Tl 0.717 0.768 0.508
Tl 0.242 0.734 0.402
Tl 0.243 0.734 0.115
Hg 0.671 0.816 0.004
Hg 0.822 0.656 0.003
I 0.891 0.086 0.411
I 0.435 0.222 0.763
I 0.550 0.749 0.259
I 0.091 0.883 0.594
I 0.017 0.476 0.501
I 0.987 0.495 0.002
I 0.262 0.045 0.246
I 0.899 0.104 0.087
I 0.730 0.927 0.751
I 0.502 0.975 0.005
I 0.767 0.559 0.742
I 0.231 0.424 0.240
I 0.062 0.255 0.766
I 0.601 0.389 0.412
I 0.379 0.578 0.920
I 0.937 0.722 0.263
I 0.594 0.367 0.086
I 0.402 0.592 0.597
I 0.114 0.894 0.919
I 0.494 0.983 0.503
Rb has 8 or 10 I at 3.64–4.22 Å; Mg has 4 I at 2.70–2.76 Å; Tl has 8 to 10 I at 3.37–4.34 Å; Hg has 1 I at 2.72–2.73 Å.

The relaxation of S5 on the coarser k-mesh, printed by the script:
step    energy/eV  volume/Å³  force/(eV/Å)  pressure/GPa  cycles
   1  -1086.58857   1359.386        0.1726         0.683      14
   2  -1086.64627   1386.742        0.1769         0.352      23
   3  -1086.68814   1401.496        0.0472         0.006      30
   4  -1086.68849   1404.671        0.0331        -0.027      22

VASP's OSZICAR for S5, on the final 3×3×2 k-mesh:
       N       E                     dE             d eps       ncg     rms          rms(c)
DAV:   1    -0.108685273101E+04   -0.10869E+04   -0.82316E+00  5200   0.143E+01    0.116E+01
DAV:   2    -0.108685254962E+04    0.18139E-03   -0.96621E-01  7080   0.506E+00    0.114E+01
DAV:   3    -0.108683867030E+04    0.13879E-01   -0.10076E-01  7392   0.141E+00    0.686E+00
DAV:   4    -0.108683368832E+04    0.49820E-02   -0.28971E-02  6760   0.687E-01    0.267E+00
DAV:   5    -0.108683485128E+04   -0.11630E-02   -0.12887E-02  6168   0.372E-01    0.877E-01
DAV:   6    -0.108683430825E+04    0.54303E-03   -0.25279E-03  7104   0.248E-01    0.342E-01
DAV:   7    -0.108683413919E+04    0.16907E-03   -0.96972E-04  7168   0.134E-01    0.363E-01
DAV:   8    -0.108683415475E+04   -0.15564E-04   -0.39723E-04  6712   0.665E-02    0.450E-01
DAV:   9    -0.108683415001E+04    0.47412E-05   -0.64093E-05  4848   0.400E-02
   1 F= -.10868342E+04 E0= -.10868342E+04  d E =-.866550E-65

S6, as DFT relaxed it:
P1; a 10.477, b 10.496, c 13.199, α 90.3, β 90.2, γ 103.9
Rb 0.261 0.230 0.493
Rb 0.264 0.226 0.985
Mg 0.005 0.978 0.232
Mg 0.002 0.980 0.741
Mg 0.512 0.483 0.236
Mg 0.513 0.482 0.743
Tl 0.755 0.230 0.876
Tl 0.614 0.090 0.257
Tl 0.137 0.613 0.723
Tl 0.901 0.374 0.258
Tl 0.721 0.772 0.496
Tl 0.254 0.729 0.392
Tl 0.258 0.731 0.097
Tl 0.758 0.234 0.591
Hg 0.677 0.809 0.982
Hg 0.839 0.657 0.984
I 0.913 0.097 0.076
I 0.456 0.214 0.741
I 0.564 0.750 0.241
I 0.094 0.875 0.574
I 0.022 0.470 0.489
I 0.002 0.488 0.988
I 0.510 0.984 0.485
I 0.514 0.977 0.992
I 0.734 0.930 0.736
I 0.274 0.038 0.234
I 0.781 0.543 0.732
I 0.244 0.423 0.230
I 0.066 0.248 0.746
I 0.615 0.389 0.400
I 0.397 0.575 0.903
I 0.949 0.713 0.243
I 0.612 0.370 0.079
I 0.412 0.587 0.581
I 0.117 0.880 0.898
I 0.906 0.082 0.395
Rb has 10 I at 3.76–4.33 Å; Mg has 4 I at 2.71–2.74 Å; Tl has 8 I at 3.31–4.09 Å; Hg has 1 I at 2.74 Å.

The relaxation of S6 on the coarser k-mesh, printed by the script:
step    energy/eV  volume/Å³  force/(eV/Å)  pressure/GPa  cycles
   1   -1086.6603   1368.988        0.2057         0.637      13
   2  -1086.71106   1396.528        0.2067         0.323      41
   3  -1086.74388   1408.655        0.0198        -0.001       5

VASP's OSZICAR for S6, on the final 3×3×2 k-mesh:
       N       E                     dE             d eps       ncg     rms          rms(c)
DAV:   1    -0.108686495484E+04   -0.10869E+04   -0.83992E+00  5520   0.148E+01    0.120E+01
DAV:   2    -0.108684784138E+04    0.17113E-01   -0.89368E-01  6824   0.488E+00    0.111E+01
DAV:   3    -0.108683139596E+04    0.16445E-01   -0.22343E-01  6336   0.248E+00    0.206E+00
DAV:   4    -0.108683090220E+04    0.49377E-03   -0.67261E-02  6656   0.139E+00    0.140E+00
DAV:   5    -0.108683129632E+04   -0.39412E-03   -0.10013E-02  7696   0.325E-01    0.962E-01
DAV:   6    -0.108683106304E+04    0.23329E-03   -0.17968E-03  6848   0.200E-01    0.410E-01
DAV:   7    -0.108683099262E+04    0.70414E-04   -0.64723E-04  7000   0.110E-01    0.201E-01
DAV:   8    -0.108683097575E+04    0.16873E-04   -0.18221E-04  6704   0.614E-02    0.790E-02
DAV:   9    -0.108683097393E+04    0.18188E-05   -0.45755E-05  4064   0.297E-02
   1 F= -.10868310E+04 E0= -.10868310E+04  d E =-.526051E-28

S7, as DFT relaxed it:
P1; a 10.546, b 10.565, c 12.992, α 90.1, β 90.1, γ 104.1
Rb 0.253 0.268 0.506
Rb 0.254 0.771 0.629
Mg 0.998 0.014 0.245
Mg 0.997 0.013 0.761
Mg 0.504 0.530 0.246
Mg 0.502 0.529 0.764
Tl 0.607 0.126 0.740
Tl 0.392 0.912 0.265
Tl 0.893 0.407 0.744
Tl 0.115 0.629 0.260
Tl 0.786 0.735 0.512
Tl 0.747 0.773 0.004
Tl 0.745 0.263 0.402
Tl 0.750 0.270 0.115
Hg 0.326 0.189 0.004
Hg 0.176 0.350 0.005
I 0.099 0.914 0.412
I 0.569 0.793 0.762
I 0.446 0.263 0.257
I 0.896 0.114 0.594
I 0.991 0.522 0.503
I 0.008 0.510 0.005
I 0.731 0.960 0.248
I 0.096 0.901 0.088
I 0.262 0.082 0.754
I 0.494 0.030 0.005
I 0.237 0.459 0.752
I 0.772 0.583 0.246
I 0.938 0.747 0.764
I 0.406 0.628 0.414
I 0.620 0.430 0.921
I 0.056 0.280 0.260
I 0.405 0.641 0.088
I 0.604 0.424 0.598
I 0.882 0.112 0.920
I 0.497 0.032 0.503
Rb has 8 or 10 I at 3.64–4.30 Å; Mg has 4 I at 2.70–2.76 Å; Tl has 8 or 10 I at 3.36–4.35 Å; Hg has 1 I at 2.72–2.73 Å.

The relaxation of S7 on the coarser k-mesh, printed by the script:
step    energy/eV  volume/Å³  force/(eV/Å)  pressure/GPa  cycles
   1  -1086.57792   1363.583        0.1981         0.679      11
   2  -1086.63252   1391.022        0.2005          0.35      22
   3  -1086.67806   1403.856        0.0184        -0.029      55

VASP's OSZICAR for S7, on the final 3×3×2 k-mesh:
       N       E                     dE             d eps       ncg     rms          rms(c)
DAV:   1    -0.108681677279E+04   -0.10868E+04   -0.23216E-04  4224   0.312E-02    0.149E-01
DAV:   2    -0.108681677413E+04   -0.13396E-05   -0.13652E-05  3248   0.246E-02    0.141E-01
DAV:   3    -0.108681677784E+04   -0.37121E-05   -0.10971E-05  3312   0.271E-02    0.214E-02
DAV:   4    -0.108681677678E+04    0.10573E-05   -0.36951E-06  2584   0.198E-02    0.696E-03
DAV:   5    -0.108681677613E+04    0.64957E-06   -0.33694E-06  2536   0.151E-02
   1 F= -.10868168E+04 E0= -.10868168E+04  d E =-.214832E-53

S8, as DFT relaxed it:
P2; a 10.516, b 13.071, c 10.535, α 90.0, β 103.5, γ 90.0
Rb 1d 0.500 0.515 0.500
Rb 1a 0.000 0.514 0.000
Mg 2e 0.745 0.771 0.751
Mg 2e 0.743 0.259 0.750
Tl 2e 0.359 0.288 0.859
Tl 2e 0.142 0.746 0.642
Tl 1d 0.500 0.011 0.500
Tl 1b 0.000 0.124 0.500
Tl 1c 0.500 0.885 0.000
Tl 1b 0.000 0.411 0.500
Hg 2e 0.080 0.012 0.923
I 2e 0.843 0.929 0.634
I 2e 0.310 0.252 0.517
I 2e 0.194 0.762 0.984
I 2e 0.646 0.425 0.852
I 2e 0.754 0.513 0.262
I 2e 0.757 0.014 0.244
I 2e 0.011 0.265 0.805
I 2e 0.479 0.777 0.686
I 2e 0.151 0.606 0.349
I 2e 0.369 0.099 0.153
Rb has 10 I at 3.84–4.20 Å; Mg has 4 I at 2.71–2.74 Å; Tl has 8 or 10 I at 3.31–4.24 Å; Hg has 1 I at 2.73 Å.

The relaxation of S8 on the coarser k-mesh, printed by the script:
step    energy/eV  volume/Å³  force/(eV/Å)  pressure/GPa  cycles
   1  -1086.60659   1367.443        0.1543         0.658      12
   2  -1086.66007   1394.957        0.1576         0.341      22
   3  -1086.70198   1407.959        0.0127         0.006      28

VASP's OSZICAR for S8, on the final 3×3×2 k-mesh:
       N       E                     dE             d eps       ncg     rms          rms(c)
DAV:   1    -0.108682296614E+04   -0.10868E+04   -0.20136E-04  4840   0.322E-02    0.179E-02
DAV:   2    -0.108682296730E+04   -0.11610E-05   -0.12351E-05  3184   0.221E-02    0.172E-02
DAV:   3    -0.108682296771E+04   -0.41019E-06   -0.34636E-06  2776   0.127E-02    0.123E-02
DAV:   4    -0.108682296877E+04   -0.10665E-05   -0.36983E-06  2640   0.139E-02    0.426E-03
DAV:   5    -0.108682296850E+04    0.27574E-06   -0.21662E-06  2592   0.155E-02
   1 F= -.10868230E+04 E0= -.10868230E+04  d E =-.331475E-17

S9, as DFT relaxed it:
P1; a 10.480, b 10.484, c 13.217, α 90.3, β 90.2, γ 103.9
Rb 0.238 0.251 0.998
Rb 0.734 0.756 0.504
Mg 0.984 0.008 0.755
Mg 0.989 0.009 0.248
Mg 0.482 0.497 0.753
Mg 0.481 0.500 0.246
Tl 0.878 0.397 0.271
Tl 0.116 0.632 0.735
Tl 0.596 0.108 0.269
Tl 0.235 0.753 0.110
Tl 0.278 0.213 0.511
Tl 0.738 0.253 0.604
Tl 0.733 0.250 0.889
Tl 0.233 0.749 0.405
Hg 0.815 0.679 0.997
Hg 0.654 0.832 0.994
I 0.088 0.907 0.592
I 0.215 0.445 0.246
I 0.751 0.559 0.751
I 0.893 0.112 0.412
I 0.486 0.007 0.497
I 0.490 0.999 0.005
I 0.044 0.276 0.754
I 0.093 0.903 0.913
I 0.930 0.742 0.251
I 0.978 0.510 0.001
I 0.541 0.767 0.253
I 0.430 0.229 0.753
I 0.257 0.063 0.246
I 0.379 0.590 0.588
I 0.586 0.391 0.091
I 0.717 0.950 0.749
I 0.373 0.598 0.913
I 0.586 0.400 0.409
I 0.889 0.120 0.090
I 0.977 0.513 0.502
Rb has 10 I at 3.76–4.28 Å; Mg has 4 I at 2.71–2.74 Å; Tl has 6 or 8 I at 3.32–3.96 Å; Hg has 1 I at 2.73–2.74 Å.

The relaxation of S9 on the coarser k-mesh, printed by the script:
step    energy/eV  volume/Å³  force/(eV/Å)  pressure/GPa  cycles
   1  -1086.66975    1371.12        0.2225         0.623      12
   2  -1086.71775   1398.707        0.2249         0.318      21
   3  -1086.75201   1410.021        0.0245         0.001       5

VASP's OSZICAR for S9, on the final 3×3×2 k-mesh:
       N       E                     dE             d eps       ncg     rms          rms(c)
DAV:   1    -0.108684314086E+04   -0.10868E+04   -0.82973E+00  5424   0.140E+01    0.143E+01
DAV:   2    -0.108683010493E+04    0.13036E-01   -0.78451E-01  7000   0.466E+00    0.131E+01
DAV:   3    -0.108685065938E+04   -0.20554E-01   -0.44297E-01  6512   0.355E+00    0.160E+01
DAV:   4    -0.108681890400E+04    0.31755E-01   -0.17356E-01  6512   0.292E+00    0.124E+00
DAV:   5    -0.108682120617E+04   -0.23022E-02   -0.27004E-02  6872   0.474E-01    0.188E+00
DAV:   6    -0.108682140971E+04   -0.20353E-03   -0.47073E-03  7432   0.286E-01    0.297E-01
DAV:   7    -0.108682147444E+04   -0.64737E-04   -0.95973E-04  7336   0.119E-01    0.301E-01
DAV:   8    -0.108682150079E+04   -0.26345E-04   -0.17075E-04  5872   0.550E-02    0.107E-01
DAV:   9    -0.108682150042E+04    0.37183E-06   -0.42814E-05  3608   0.317E-02
   1 F= -.10868215E+04 E0= -.10868215E+04  d E =-.445817E-40

S10, as DFT relaxed it:
P1; a 10.543, b 10.566, c 13.045, α 90.0, β 90.0, γ 103.9
Rb 0.250 0.233 0.003
Rb 0.747 0.239 0.626
Mg 0.997 0.985 0.249
Mg 0.998 0.988 0.756
Mg 0.500 0.480 0.250
Mg 0.502 0.482 0.759
Tl 0.387 0.880 0.739
Tl 0.605 0.097 0.264
Tl 0.105 0.596 0.740
Tl 0.886 0.377 0.263
Tl 0.215 0.269 0.510
Tl 0.718 0.766 0.509
Tl 0.247 0.737 0.400
Tl 0.246 0.734 0.113
Hg 0.673 0.816 0.004
Hg 0.823 0.654 0.003
I 0.896 0.088 0.415
I 0.433 0.217 0.753
I 0.551 0.747 0.256
I 0.098 0.885 0.591
I 0.013 0.479 0.502
I 0.991 0.492 0.002
I 0.264 0.042 0.253
I 0.897 0.098 0.092
I 0.732 0.927 0.752
I 0.504 0.976 0.004
I 0.766 0.556 0.744
I 0.232 0.425 0.248
I 0.060 0.254 0.758
I 0.599 0.381 0.415
I 0.385 0.582 0.915
I 0.939 0.720 0.262
I 0.600 0.370 0.091
I 0.398 0.586 0.594
I 0.110 0.887 0.915
I 0.504 0.971 0.502
Rb has 8 or 10 I at 3.64–4.31 Å; Mg has 4 I at 2.71–2.76 Å; Tl has 7 to 9 I at 3.39–4.13 Å; Hg has 1 I at 2.74 Å.

The relaxation of S10 on the coarser k-mesh, printed by the script:
step    energy/eV  volume/Å³  force/(eV/Å)  pressure/GPa  cycles
   1  -1086.55922   1369.399        0.2021         0.662      14
   2  -1086.60802   1396.965        0.2028         0.349      19
   3  -1086.65058   1410.101        0.0515         0.027       5
   4  -1086.65503   1410.811        0.0147        -0.019      19

VASP's OSZICAR for S10, on the final 3×3×2 k-mesh:
       N       E                     dE             d eps       ncg     rms          rms(c)
DAV:   1    -0.108680876467E+04   -0.10868E+04   -0.82183E+00  5304   0.136E+01    0.106E+01
DAV:   2    -0.108680194682E+04    0.68179E-02   -0.88309E-01  6952   0.494E+00    0.999E+00
DAV:   3    -0.108678843252E+04    0.13514E-01   -0.16548E-01  6456   0.203E+00    0.163E+00
DAV:   4    -0.108678953336E+04   -0.11008E-02   -0.43313E-02  7144   0.950E-01    0.130E+00
DAV:   5    -0.108678961593E+04   -0.82573E-04   -0.61190E-03  7184   0.269E-01    0.735E-01
DAV:   6    -0.108678953964E+04    0.76291E-04   -0.14402E-03  7248   0.174E-01    0.334E-01
DAV:   7    -0.108678952671E+04    0.12928E-04   -0.38159E-04  6976   0.854E-02    0.218E-01
DAV:   8    -0.108678951376E+04    0.12950E-04   -0.11218E-04  5880   0.614E-02    0.410E-02
DAV:   9    -0.108678951247E+04    0.12966E-05   -0.35774E-05  3616   0.298E-02
   1 F= -.10867895E+04 E0= -.10867895E+04  d E =-.618580E-86

Rb2Mg3Tl6HgI15, as DFT relaxed it:
P1; a 10.515, b 13.159, c 16.809, α 112.9, β 95.9, γ 90.0
Rb 0.510 0.255 0.007
Rb 0.178 0.425 0.339
Rb 0.840 0.088 0.669
Rb 0.822 0.584 0.658
Mg 0.674 0.427 0.840
Mg 0.348 0.596 0.172
Mg 0.346 0.083 0.174
Mg 0.004 0.249 0.502
Mg 0.003 0.757 0.502
Mg 0.678 0.920 0.839
Tl 0.011 0.156 0.010
Tl 0.008 0.865 0.010
Tl 0.103 0.445 0.909
Tl 0.918 0.544 0.104
Tl 0.237 0.932 0.367
Tl 0.681 0.541 0.336
Tl 0.773 0.141 0.247
Tl 0.584 0.195 0.433
Tl 0.351 0.478 0.655
Tl 0.341 0.193 0.671
Tl 0.437 0.777 0.574
Tl 0.248 0.906 0.766
Hg 0.405 0.728 0.955
Hg 0.615 0.779 0.060
I 0.197 0.719 0.107
I 0.210 0.397 0.104
I 0.984 0.668 0.327
I 0.428 0.436 0.875
I 0.813 0.297 0.907
I 0.823 0.615 0.900
I 0.038 0.349 0.680
I 0.590 0.561 0.130
I 0.848 0.338 0.172
I 0.172 0.172 0.839
I 0.870 0.380 0.434
I 0.869 0.055 0.432
I 0.641 0.335 0.662
I 0.098 0.100 0.210
I 0.485 0.960 0.246
I 0.482 0.281 0.241
I 0.711 0.014 0.016
I 0.253 0.238 0.467
I 0.500 0.010 0.512
I 0.838 0.835 0.168
I 0.540 0.049 0.772
I 0.536 0.727 0.768
I 0.311 0.002 0.997
I 0.759 0.778 0.543
I 0.139 0.634 0.579
I 0.144 0.952 0.575
I 0.380 0.680 0.349
I 0.924 0.895 0.801
I 0.184 0.674 0.842
I 0.505 0.506 0.501
Rb has 10 I at 3.77–4.50 Å; Mg has 4 I at 2.70–2.75 Å; Tl has 5 or 8 I at 3.32–3.95 Å; Hg has 1 I at 2.72–2.74 Å.

The relaxation of Rb2Mg3Tl6HgI15 on the coarser k-mesh, printed by the script:
step    energy/eV  volume/Å³  force/(eV/Å)  pressure/GPa  cycles
   1  -1600.11843   2059.816        0.1969         0.647       5
   2  -1600.20327   2101.259        0.1976         0.334      20
   3  -1600.26165   2120.311        0.0434         0.079      26
   4  -1600.26252   2129.272        0.0259        -0.029      18

VASP's OSZICAR for Rb2Mg3Tl6HgI15, on the final 3×2×2 k-mesh:
       N       E                     dE             d eps       ncg     rms          rms(c)
DAV:   1    -0.160055257866E+04   -0.16006E+04   -0.12827E+01  6612   0.163E+01    0.838E+00
DAV:   2    -0.160053011503E+04    0.22464E-01   -0.17698E+00  7944   0.541E+00    0.573E+00
DAV:   3    -0.160049906924E+04    0.31046E-01   -0.18071E-01  8688   0.151E+00    0.488E+00
DAV:   4    -0.160048004993E+04    0.19019E-01   -0.66156E-02  8256   0.117E+00    0.289E+00
DAV:   5    -0.160048179424E+04   -0.17443E-02   -0.52575E-02  7524   0.555E-01    0.174E+00
DAV:   6    -0.160048156004E+04    0.23420E-03   -0.61510E-03  8232   0.265E-01    0.153E+00
DAV:   7    -0.160048115946E+04    0.40058E-03   -0.10848E-03  8544   0.112E-01    0.112E+00
DAV:   8    -0.160048073968E+04    0.41978E-03   -0.17477E-03  7548   0.191E-01    0.250E-01
DAV:   9    -0.160048076222E+04   -0.22541E-04   -0.36553E-04  7680   0.908E-02    0.212E-01
DAV:  10    -0.160048076080E+04    0.14204E-05   -0.31364E-05  4044   0.244E-02
   1 F= -.16004808E+04 E0= -.16004808E+04  d E =-.316857E-38

RbMg3Tl6Hg2I15, as DFT relaxed it:
P1; a 10.501, b 13.029, c 16.784, α 112.7, β 95.7, γ 90.1
Rb 0.330 0.585 0.167
Rb 0.323 0.086 0.164
Mg 0.832 0.089 0.672
Mg 0.497 0.251 0.999
Mg 0.500 0.749 0.000
Mg 0.157 0.917 0.339
Mg 0.156 0.423 0.336
Mg 0.838 0.590 0.668
Tl 0.073 0.197 0.933
Tl 0.167 0.551 0.835
Tl 0.832 0.206 0.163
Tl 0.927 0.797 0.074
Tl 0.717 0.935 0.863
Tl 0.735 0.886 0.260
Tl 0.407 0.555 0.597
Tl 0.502 0.145 0.493
Tl 0.584 0.439 0.403
Tl 0.493 0.865 0.509
Tl 0.254 0.126 0.747
Tl 0.950 0.246 0.479
Hg 0.772 0.449 0.890
Hg 0.561 0.398 0.787
Hg 0.098 0.778 0.555
Hg 0.891 0.724 0.448
I 0.583 0.096 0.708
I 0.525 0.341 0.177
I 0.745 0.233 0.963
I 0.978 0.282 0.731
I 0.969 0.962 0.743
I 0.362 0.053 0.928
I 0.353 0.382 0.934
I 0.793 0.003 0.494
I 0.992 0.007 0.007
I 0.996 0.503 0.996
I 0.254 0.769 0.043
I 0.192 0.019 0.515
I 0.407 0.899 0.301
I 0.634 0.951 0.073
I 0.638 0.630 0.077
I 0.021 0.720 0.261
I 0.022 0.047 0.268
I 0.473 0.672 0.824
I 0.666 0.674 0.342
I 0.662 0.170 0.336
I 0.909 0.434 0.373
I 0.873 0.683 0.844
I 0.078 0.546 0.621
I 0.306 0.615 0.401
I 0.291 0.295 0.409
I 0.695 0.393 0.597
I 0.686 0.719 0.607
I 0.130 0.336 0.160
I 0.343 0.339 0.673
I 0.318 0.832 0.667
Rb has 10 I at 3.79–4.21 Å; Mg has 4 I at 2.71–2.75 Å; Tl has 7 to 9 I at 3.31–4.12 Å; Hg has 1 I at 2.71–2.74 Å.

The relaxation of RbMg3Tl6Hg2I15 on the coarser k-mesh, printed by the script:
step    energy/eV  volume/Å³  force/(eV/Å)  pressure/GPa  cycles
   1  -1659.86006   2040.825        0.1912         0.707      15
   2  -1659.95082   2081.883        0.1937         0.376      23
   3  -1660.01309   2105.497        0.0224         0.016       5

VASP's OSZICAR for RbMg3Tl6Hg2I15, on the final 3×2×2 k-mesh:
       N       E                     dE             d eps       ncg     rms          rms(c)
DAV:   1    -0.166029489885E+04   -0.16603E+04   -0.12184E+01  6336   0.141E+01    0.933E+00
DAV:   2    -0.166027583714E+04    0.19062E-01   -0.13495E+00  8820   0.513E+00    0.927E+00
DAV:   3    -0.166026790427E+04    0.79329E-02   -0.11066E-01  9216   0.110E+00    0.667E+00
DAV:   4    -0.166026290756E+04    0.49967E-02   -0.17969E-02  8172   0.575E-01    0.172E+00
DAV:   5    -0.166026027917E+04    0.26284E-02   -0.14779E-02  8724   0.543E-01    0.986E-01
DAV:   6    -0.166026040544E+04   -0.12626E-03   -0.41443E-03  8544   0.205E-01    0.517E-01
DAV:   7    -0.166026023372E+04    0.17172E-03   -0.95082E-04  7332   0.130E-01    0.186E-01
DAV:   8    -0.166026025624E+04   -0.22518E-04   -0.29462E-04  8700   0.574E-02    0.236E-01
DAV:   9    -0.166026025750E+04   -0.12626E-05   -0.25218E-05  4080   0.207E-02
   1 F= -.16602603E+04 E0= -.16602603E+04  d E =-.438430E-44

HgI, as DFT relaxed it:
I4/mmm; a 4.914, b 4.914, c 11.751, α 90.0, β 90.0, γ 90.0
Hg 4e 0.000 0.000 0.889
I 4e 0.000 0.000 0.654
Hg has 1 I at 2.76 Å.

The relaxation of HgI on the coarser k-mesh, printed by the script:
step   energy/eV  volume/Å³  force/(eV/Å)  pressure/GPa  cycles
   1  -147.19809    152.189        0.0715        -0.745      11
   2  -147.21273    149.161         0.073        -0.554      10
   3  -147.22789    139.365        0.0284         0.337      10
   4  -147.23032    142.359        0.0017        -0.024      11
   5  -147.23044    141.885         0.003         0.015      15

VASP's OSZICAR for HgI, on the final 5×5×4 k-mesh:
       N       E                     dE             d eps       ncg     rms          rms(c)
DAV:   1    -0.147249144317E+03   -0.14725E+03   -0.10310E+00  2880   0.104E+01    0.206E+00
DAV:   2    -0.147237350093E+03    0.11794E-01   -0.79370E-02  4184   0.239E+00    0.129E+00
DAV:   3    -0.147235450400E+03    0.18997E-02   -0.26031E-02  3440   0.113E+00    0.529E-01
DAV:   4    -0.147235606914E+03   -0.15651E-03   -0.28422E-03  3480   0.362E-01    0.491E-01
DAV:   5    -0.147235645000E+03   -0.38086E-04   -0.28198E-04  3328   0.125E-01    0.184E-01
DAV:   6    -0.147235489930E+03    0.15507E-03   -0.46350E-04  3552   0.182E-01    0.303E-02
DAV:   7    -0.147235498491E+03   -0.85611E-05   -0.57992E-05  3232   0.463E-02    0.294E-02
DAV:   8    -0.147235500287E+03   -0.17954E-05   -0.23794E-06  2576   0.145E-02    0.137E-02
DAV:   9    -0.147235501440E+03   -0.11539E-05   -0.12296E-06  2296   0.107E-02
   1 F= -.14723550E+03 E0= -.14723550E+03  d E =-.146505E-17

MgTlI3, as DFT relaxed it:
Pnma; a 10.098, b 4.308, c 16.146, α 90.0, β 90.0, γ 90.0
Mg 4c 0.164 0.250 0.054
Tl 4c 0.450 0.250 0.825
I 4c 0.718 0.750 0.787
I 4c 0.168 0.250 0.492
I 4c 0.522 0.250 0.605
Mg has 6 I at 2.82–2.97 Å; Tl has 8 I at 3.52–3.69 Å.

The relaxation of MgTlI3 on the coarser k-mesh, printed by the script:
step   energy/eV  volume/Å³  force/(eV/Å)  pressure/GPa  cycles
   1  -539.10302    723.553        0.0519        -0.526      14
   2  -539.13789    709.177        0.0474        -0.134       9
   3  -539.15183    702.393        0.0114        -0.007      10

VASP's OSZICAR for MgTlI3, on the final 6×3×2 k-mesh:
       N       E                     dE             d eps       ncg     rms          rms(c)
DAV:   1    -0.539174511469E+03   -0.53917E+03   -0.39089E+00  3672   0.108E+01    0.309E+00
DAV:   2    -0.539183371114E+03   -0.88596E-02   -0.40815E-01  5320   0.357E+00    0.281E+00
DAV:   3    -0.539173076257E+03    0.10295E-01   -0.42957E-02  4184   0.103E+00    0.930E-01
DAV:   4    -0.539174023207E+03   -0.94695E-03   -0.10052E-02  4896   0.276E-01    0.389E-01
DAV:   5    -0.539174040832E+03   -0.17625E-04   -0.36958E-04  4664   0.748E-02    0.324E-01
DAV:   6    -0.539173847456E+03    0.19338E-03   -0.14226E-04  4048   0.666E-02    0.215E-01
DAV:   7    -0.539173759264E+03    0.88192E-04   -0.50043E-04  3912   0.866E-02    0.105E-01
DAV:   8    -0.539173768918E+03   -0.96538E-05   -0.98772E-05  4464   0.288E-02    0.120E-01
DAV:   9    -0.539173769455E+03   -0.53702E-06   -0.20629E-06  2080   0.706E-03
   1 F= -.53917377E+03 E0= -.53917377E+03  d E =-.247809E-12

TlI, as DFT relaxed it:
Cmcm; a 4.595, b 12.893, c 5.203, α 90.0, β 90.0, γ 90.0
Tl 4c 0.000 0.606 0.750
I 4c 0.000 0.863 0.750
Tl has 7 I at 3.32–3.88 Å.

The relaxation of TlI on the coarser k-mesh, printed by the script:
step   energy/eV  volume/Å³  force/(eV/Å)  pressure/GPa  cycles
   1  -156.78877    161.655        0.0024        -0.774       9
   2  -156.80145    158.442        0.0068        -0.497      10
   3  -156.80784    153.333          0.01         0.069       9
   4  -156.80814    154.119        0.0043        -0.004      11

VASP's OSZICAR for TlI, on the final 5×5×4 k-mesh:
       N       E                     dE             d eps       ncg     rms          rms(c)
DAV:   1    -0.156805944456E+03   -0.15681E+03   -0.82442E-01  3172   0.950E+00    0.142E+00
DAV:   2    -0.156809493343E+03   -0.35489E-02   -0.83025E-02  3752   0.284E+00    0.122E+00
DAV:   3    -0.156809557456E+03   -0.64113E-04   -0.64058E-03  3840   0.884E-01    0.460E-01
DAV:   4    -0.156809729487E+03   -0.17203E-03   -0.46638E-04  3168   0.139E-01    0.770E-02
DAV:   5    -0.156809736473E+03   -0.69864E-05   -0.73270E-05  3896   0.110E-01    0.304E-02
DAV:   6    -0.156809739927E+03   -0.34543E-05   -0.37166E-06  2520   0.130E-02    0.137E-02
DAV:   7    -0.156809741565E+03   -0.16375E-05   -0.48381E-07  1596   0.104E-02    0.151E-03
DAV:   8    -0.156809742035E+03   -0.47069E-06   -0.24931E-07  1572   0.618E-03
   1 F= -.15680974E+03 E0= -.15680974E+03  d E =-.638575E-60
